# A search under pressure: TbPrHf2F14

DFT here is VASP in r²SCAN+rVV10.

P1 at 15 GPa, as DFT relaxed it:
P21; a 4.357, b 8.796, c 9.639, α 90.0, β 94.5, γ 90.0
Tb 2a 0.007 0.497 0.041
Pr 2a 0.992 0.508 0.458
Hf 2a 0.456 0.199 0.215
Hf 2a 0.555 0.798 0.273
F 2a 0.776 0.839 0.104
F 2a 0.772 0.588 0.228
F 2a 0.239 0.691 0.153
F 2a 0.251 0.965 0.201
F 2a 0.489 0.589 0.968
F 2a 0.404 0.862 0.912
F 2a 0.757 0.031 0.292
F 2a 0.968 0.703 0.896
F 2a 0.766 0.667 0.615
F 2a 0.021 0.285 0.612
F 2a 0.226 0.410 0.250
F 2a 0.245 0.804 0.653
F 2a 0.451 0.629 0.406
F 2a 0.494 0.903 0.458
Tb has 10 F at 2.22–2.66 Å; Pr has 11 F at 2.29–2.60 Å; Hf has 8 F at 1.97–2.25 Å.

VASP's OSZICAR for P1 at 15 GPa, and the stress from its OUTCAR, to which the script adds a correction for the finite basis (the Pulay stress):
       N       E                     dE             d eps       ncg     rms          rms(c)
DAV:   1    -0.541531075725E+03   -0.54153E+03   -0.10798E+01  7664   0.142E+01    0.762E+01
DAV:   2    -0.541179948705E+03    0.35113E+00   -0.12949E+00  8848   0.725E+00    0.527E+01
DAV:   3    -0.541203694477E+03   -0.23746E-01   -0.51357E-01  8744   0.326E+00    0.105E+01
DAV:   4    -0.541160831919E+03    0.42863E-01   -0.18944E-01  9048   0.275E+00    0.605E-01
DAV:   5    -0.541161025237E+03   -0.19332E-03   -0.11943E-02  9048   0.565E-01    0.754E-01
DAV:   6    -0.541161000340E+03    0.24897E-04   -0.69368E-04 10080   0.178E-01    0.343E-01
DAV:   7    -0.541160978431E+03    0.21909E-04   -0.77609E-05  8064   0.564E-02    0.272E-01
DAV:   8    -0.541160987191E+03   -0.87598E-05   -0.20522E-05  5240   0.602E-02
   1 F= -.54116099E+03 E0= -.54116099E+03  d E =-.143275E-20
  in kB     145.96764   146.02481   145.62244     0.00000     0.00000     0.06474
  external pressure =      145.87 kB  Pullay stress =        0.00 kB

P2 at 15 GPa, as DFT relaxed it:
P-1; a 4.346, b 8.777, c 9.683, α 90.1, β 94.8, γ 90.2
Tb 2i 0.992 0.996 0.206
Pr 2i 0.011 0.490 0.290
Hf 2i 0.440 0.197 0.473
Hf 2i 0.458 0.295 0.970
F 2i 0.775 0.844 0.356
F 2i 0.778 0.594 0.484
F 2i 0.237 0.330 0.136
F 2i 0.249 0.696 0.403
F 2i 0.246 0.966 0.454
F 2i 0.762 0.191 0.100
F 2i 0.226 0.085 0.008
F 2i 0.491 0.594 0.211
F 2i 0.418 0.870 0.159
F 2i 0.495 0.094 0.286
F 2i 0.969 0.714 0.141
F 2i 0.553 0.366 0.344
F 2i 0.015 0.206 0.357
F 2i 0.246 0.534 0.956
Tb has 10 F at 2.19–2.57 Å; Pr has 11 F at 2.31–2.61 Å; Hf has 8 F at 1.96–2.29 Å.

VASP's OSZICAR for P2 at 15 GPa, and the stress from its OUTCAR, to which the script adds a correction for the finite basis (the Pulay stress):
       N       E                     dE             d eps       ncg     rms          rms(c)
DAV:   1    -0.541387502822E+03   -0.54139E+03   -0.11016E+01 10916   0.144E+01    0.772E+01
DAV:   2    -0.541033033389E+03    0.35447E+00   -0.13271E+00 12620   0.733E+00    0.527E+01
DAV:   3    -0.541054217672E+03   -0.21184E-01   -0.51000E-01 12492   0.326E+00    0.916E+00
DAV:   4    -0.541013959595E+03    0.40258E-01   -0.18652E-01 12956   0.274E+00    0.523E-01
DAV:   5    -0.541014065691E+03   -0.10610E-03   -0.11895E-02 13020   0.570E-01    0.869E-01
DAV:   6    -0.541014045632E+03    0.20059E-04   -0.69025E-04 14524   0.174E-01    0.284E-01
DAV:   7    -0.541014025754E+03    0.19878E-04   -0.64271E-05 10892   0.507E-02    0.195E-01
DAV:   8    -0.541014030141E+03   -0.43869E-05   -0.14971E-05  7268   0.465E-02
   1 F= -.54101403E+03 E0= -.54101403E+03  d E =-.884446E-55
  in kB     146.21787   145.87722   146.13603    -0.32252     0.03091    -0.15340
  external pressure =      146.08 kB  Pullay stress =        0.00 kB

P3 at 15 GPa, as DFT relaxed it:
Pc; a 4.347, b 8.771, c 9.685, α 90.0, β 94.7, γ 90.0
Tb 2a 0.004 0.245 0.293
Pr 2a 0.986 0.742 0.209
Hf 2a 0.441 0.952 0.473
Hf 2a 0.543 0.551 0.530
F 2a 0.762 0.585 0.364
F 2a 0.770 0.341 0.483
F 2a 0.221 0.088 0.143
F 2a 0.236 0.443 0.403
F 2a 0.239 0.717 0.457
F 2a 0.749 0.944 0.098
F 2a 0.220 0.837 0.008
F 2a 0.491 0.343 0.216
F 2a 0.442 0.619 0.159
F 2a 0.503 0.845 0.291
F 2a 0.746 0.784 0.549
F 2a 0.974 0.457 0.144
F 2a 0.575 0.118 0.343
F 2a 0.022 0.964 0.358
Tb has 10 F at 2.23–2.55 Å; Pr has 11 F at 2.28–2.61 Å; Hf has 8 F at 1.96–2.23 Å.

VASP's OSZICAR for P3 at 15 GPa, and the stress from its OUTCAR, to which the script adds a correction for the finite basis (the Pulay stress):
       N       E                     dE             d eps       ncg     rms          rms(c)
DAV:   1    -0.541307604409E+03   -0.54131E+03   -0.10742E+01  7560   0.143E+01    0.766E+01
DAV:   2    -0.540969261956E+03    0.33834E+00   -0.12644E+00  8840   0.718E+00    0.526E+01
DAV:   3    -0.540990995641E+03   -0.21734E-01   -0.49652E-01  8816   0.321E+00    0.990E+00
DAV:   4    -0.540950387424E+03    0.40608E-01   -0.18461E-01  9064   0.274E+00    0.606E-01
DAV:   5    -0.540950514190E+03   -0.12677E-03   -0.11606E-02  9056   0.565E-01    0.712E-01
DAV:   6    -0.540950490753E+03    0.23437E-04   -0.67736E-04 10112   0.166E-01    0.314E-01
DAV:   7    -0.540950469539E+03    0.21214E-04   -0.52258E-05  7088   0.487E-02    0.256E-01
DAV:   8    -0.540950477818E+03   -0.82789E-05   -0.16205E-05  5032   0.504E-02
   1 F= -.54095048E+03 E0= -.54095048E+03  d E =-.209296E-32
  in kB     145.84789   145.68766   145.85948     0.00000     0.00000     0.00140
  external pressure =      145.80 kB  Pullay stress =        0.00 kB

S48 at 15 GPa, as DFT relaxed it:
P-1; a 4.213, b 9.735, c 10.084, α 78.8, β 79.2, γ 78.0
Tb 2i 0.411 0.015 0.701
Pr 2i 0.602 0.482 0.798
Hf 2i 0.092 0.226 0.014
Hf 2i 0.860 0.257 0.486
F 2i 0.402 0.682 0.663
F 2i 0.995 0.563 0.618
F 2i 0.133 0.094 0.883
F 2i 0.802 0.840 0.650
F 2i 0.601 0.242 0.933
F 2i 0.139 0.361 0.821
F 2i 0.293 0.238 0.571
F 2i 0.842 0.125 0.677
F 2i 0.621 0.398 0.603
F 2i 0.332 0.053 0.115
F 2i 0.275 0.935 0.530
F 2i 0.770 0.167 0.172
F 2i 0.771 0.424 0.025
F 2i 0.774 0.667 0.861
Tb has 9 F at 2.17–2.46 Å; Pr has 9 F at 2.26–2.47 Å; Hf has 7 or 8 F at 1.95–2.33 Å.

VASP's OSZICAR for S48 at 15 GPa, and the stress from its OUTCAR, to which the script adds a correction for the finite basis (the Pulay stress):
       N       E                     dE             d eps       ncg     rms          rms(c)
DAV:   1    -0.540981034447E+03   -0.54098E+03   -0.10888E+01 13432   0.142E+01    0.778E+01
DAV:   2    -0.540605411593E+03    0.37562E+00   -0.14302E+00 15224   0.755E+00    0.532E+01
DAV:   3    -0.540628764130E+03   -0.23353E-01   -0.54096E-01 15352   0.331E+00    0.929E+00
DAV:   4    -0.540586660980E+03    0.42103E-01   -0.19253E-01 15536   0.278E+00    0.546E-01
DAV:   5    -0.540586831118E+03   -0.17014E-03   -0.12792E-02 15752   0.583E-01    0.103E+00
DAV:   6    -0.540586815487E+03    0.15631E-04   -0.60698E-04 16896   0.164E-01    0.321E-01
DAV:   7    -0.540586787565E+03    0.27922E-04   -0.64751E-05 12744   0.573E-02    0.190E-01
DAV:   8    -0.540586794603E+03   -0.70379E-05   -0.21874E-05  8856   0.546E-02
   1 F= -.54058679E+03 E0= -.54058679E+03  d E =-.374003E-27
  in kB     145.97815   145.82670   146.02111    -0.02394     0.18543    -0.11324
  external pressure =      145.94 kB  Pullay stress =        0.00 kB

HfF4 at 15 GPa, as DFT relaxed it:
P-421c; a 4.488, b 4.488, c 4.760, α 90.0, β 90.0, γ 90.0
Hf 2a 0.500 0.500 0.500
F 8e 0.258 0.842 0.336
Hf has 8 F at 2.03–2.10 Å.

VASP's OSZICAR for HfF4 at 15 GPa, and the stress from its OUTCAR, to which the script adds a correction for the finite basis (the Pulay stress):
       N       E                     dE             d eps       ncg     rms          rms(c)
DAV:   1    -0.158077978694E+03   -0.15808E+03   -0.29013E+00  2608   0.123E+01    0.501E+01
DAV:   2    -0.158008470420E+03    0.69508E-01   -0.13740E-01  3744   0.398E+00    0.331E+01
DAV:   3    -0.158005559112E+03    0.29113E-02   -0.59273E-02  3456   0.135E+00    0.299E+00
DAV:   4    -0.158001488028E+03    0.40711E-02   -0.11893E-02  3456   0.107E+00    0.445E-01
DAV:   5    -0.158001399343E+03    0.88685E-04   -0.11159E-03  3504   0.317E-01    0.288E-01
DAV:   6    -0.158001358988E+03    0.40355E-04   -0.12179E-04  3536   0.122E-01    0.104E-01
DAV:   7    -0.158001354249E+03    0.47399E-05   -0.49504E-06  2576   0.162E-02    0.795E-03
DAV:   8    -0.158001352295E+03    0.19533E-05   -0.63101E-07  2016   0.104E-02
   1 F= -.15800135E+03 E0= -.15800135E+03  d E =-.120677E-11
  in kB     145.14059   145.14059   145.46467     0.00000     0.00000     0.00000
  external pressure =      145.25 kB  Pullay stress =        0.00 kB
